# A test for a moment under strain for S324: MnV3Pd2F21

Its self-consistent runs, the preliminary ones and those for corrections included. Energies and band edges depend on the cutoff and k-points, and different programs and functionals share no zero
| Program | Functional | Cutoff (eV) | Cell | Å³/atom | k-points | Energy (eV) | Pressure (GPa) | Largest force (eV/Å) |
| --- | --- | --- | --- | --- | --- | --- | --- | --- |
| Our DFT code | r2scan+rvv10 (spin) | 420 | Mn2Pd4V6F42 | 13.878 | 19 | −87252.32644 | −0.002 | 0.0623 |
| Our DFT code | r2scan+rvv10 (spin) | 420 | Mn2Pd4V6F42 | 13.878 | 19 | −87252.24069 | 0.047 | 0.2358 |
| Our DFT code | r2scan+rvv10 (spin) | 420 | Mn2Pd4V6F42 | 13.878 | 19 | −87252.29686 | −0.042 | 0.1826 |
| Our DFT code | r2scan+rvv10 (spin) | 420 | Mn2Pd4V6F42 | 13.878 | 19 | −87252.29101 | −0.039 | 0.1910 |
| Our DFT code | r2scan+rvv10 (spin) | 420 | Mn2Pd4V6F42 | 13.878 | 19 | −87252.29750 | 0.018 | 0.1288 |
| Our DFT code | r2scan+rvv10 (spin) | 420 | Mn2Pd4V6F42 | 13.878 | 19 | −87252.28094 | 0.015 | 0.1664 |
| Our DFT code | r2scan+rvv10 (spin) | 420 | Mn2Pd4V6F42 | 13.878 | 19 | −87252.32728 | −0.033 | 0.1984 |
| Our DFT code | r2scan+rvv10 (spin) | 420 | Mn2Pd4V6F42 | 13.878 | 19 | −87252.29746 | −0.024 | 0.1787 |
| Our DFT code | r2scan+rvv10 (spin) | 420 | Mn2Pd4V6F42 | 13.878 | 19 | −87252.28692 | −0.052 | 0.2044 |
| Our DFT code | r2scan+rvv10 (spin) | 420 | Mn2Pd4V6F42 | 13.878 | 19 | −87252.21739 | −0.098 | 0.4545 |
| Our DFT code | r2scan+rvv10 (non-collinear) | 420 | Mn2Pd4V6F42 | 13.878 | 19 | −87252.32827 |  |  |
| Our DFT code | r2scan+rvv10 (non-collinear) | 420 | Mn2Pd4V6F42 | 13.878 | 36 | −87252.32812 |  |  |
| Our DFT code | r2scan+rvv10 (spin) | 500 | Mn2Pd4V6F42 | 13.878 | 36 | −87252.52279 | −0.017 | 0.0595 |
| Our DFT code | r2scan+rvv10 (non-collinear) | 500 | Mn2Pd4V6F42 | 13.891 | 36 | −87252.53002 | −0.144 | 0.0607 |
| Our DFT code | r2scan+rvv10 (non-collinear) | 500 | Mn2Pd4V6F42 | 13.889 | 36 | −87252.52967 | −0.154 | 0.0718 |
| Our DFT code | r2scan+rvv10 (non-collinear) | 500 | Mn2Pd4V6F42 | 13.878 | 36 | −87252.52510 |  |  |
